# Phonons of S25 in DFT: KH2Pb2AuO4

Calculated with VASP (r²SCAN+rVV10) and phonopy.

## The displacements

| Run | Atom | Displacement (Å) | Energy above the undisplaced cell (meV) | Restoring force over displacement (eV/Å²) | Electronic steps |
| --- | --- | --- | --- | --- | --- |
| 1 | H 1 | 0.0200 0.0001 −0.0001 | 1.38 | 5.333 | 11 |
| 2 | H 1 | 0.0096 0.0175 −0.0001 | 2.56 | 12.203 | 11 |
| 3 | H 1 | −0.0001 0.0010 0.0200 | 5.79 | 30.306 | 11 |
| 4 | H 2 | 0.0200 0.0001 −0.0001 | 2.86 | 13.511 | 11 |
| 5 | H 2 | 0.0096 0.0175 −0.0001 | 0.63 | 2.219 | 13 |
| 6 | H 2 | −0.0001 0.0010 0.0200 | 5.01 | 27.434 | 14 |
| 7 | H 3 | 0.0200 0.0001 −0.0001 | 1.21 | 6.485 | 14 |
| 8 | H 3 | 0.0096 0.0175 −0.0001 | 2.30 | 11.919 | 14 |
| 9 | H 3 | −0.0001 0.0010 0.0200 | 4.92 | 25.521 | 11 |
| 10 | H 4 | 0.0200 0.0001 −0.0001 | 8.02 | 43.033 | 14 |
| 11 | H 4 | 0.0096 0.0175 −0.0001 | 3.52 | 18.838 | 12 |
| 12 | H 4 | −0.0001 0.0010 0.0200 | 0.86 | 3.160 | 11 |
| 13 | H 5 | 0.0200 0.0001 −0.0001 | 1.80 | 9.687 | 11 |
| 14 | H 5 | 0.0096 0.0175 −0.0001 | 2.69 | 14.175 | 11 |
| 15 | H 5 | −0.0001 0.0010 0.0200 | 4.75 | 24.650 | 14 |
| 16 | H 6 | 0.0200 0.0001 −0.0001 | 7.37 | 37.344 | 13 |
| 17 | H 6 | 0.0096 0.0175 −0.0001 | 3.53 | 18.438 | 11 |
| 18 | H 6 | −0.0001 0.0010 0.0200 | 0.58 | 3.242 | 11 |
| 19 | H 7 | 0.0200 0.0001 −0.0001 | 0.72 | 5.809 | 11 |
| 20 | H 7 | 0.0096 0.0175 −0.0001 | 1.69 | 10.508 | 13 |
| 21 | H 7 | −0.0001 0.0010 0.0200 | 6.29 | 28.426 | 14 |
| 22 | H 8 | 0.0200 0.0001 −0.0001 | 2.96 | 15.362 | 14 |
| 23 | H 8 | 0.0096 0.0175 −0.0001 | 0.36 | 2.119 | 12 |
| 24 | H 8 | −0.0001 0.0010 0.0200 | 4.62 | 24.471 | 12 |
| 25 | O 9 | 0.0200 0.0001 −0.0001 | 1.63 | 7.960 | 14 |
| 26 | O 9 | 0.0096 0.0175 −0.0001 | 2.13 | 10.662 | 11 |
| 27 | O 9 | −0.0001 0.0010 0.0200 | 1.51 | 7.449 | 14 |
| 28 | O 10 | 0.0200 0.0001 −0.0001 | 1.48 | 7.488 | 11 |
| 29 | O 10 | 0.0096 0.0175 −0.0001 | 2.23 | 11.324 | 11 |
| 30 | O 10 | −0.0001 0.0010 0.0200 | 1.14 | 5.480 | 14 |
| 31 | O 11 | 0.0200 0.0001 −0.0001 | 1.65 | 8.437 | 14 |
| 32 | O 11 | 0.0096 0.0175 −0.0001 | 2.00 | 10.158 | 11 |
| 33 | O 11 | −0.0001 0.0010 0.0200 | 1.48 | 7.227 | 11 |
| 34 | O 12 | 0.0200 0.0001 −0.0001 | 1.40 | 6.951 | 14 |
| 35 | O 12 | 0.0096 0.0175 −0.0001 | 2.10 | 10.564 | 14 |
| 36 | O 12 | −0.0001 0.0010 0.0200 | 1.13 | 5.690 | 11 |
| 37 | O 13 | 0.0200 0.0001 −0.0001 | 2.69 | 14.233 | 13 |
| 38 | O 13 | 0.0096 0.0175 −0.0001 | 1.06 | 6.271 | 11 |
| 39 | O 13 | −0.0001 0.0010 0.0200 | 6.22 | 28.423 | 11 |
| 40 | O 14 | 0.0200 0.0001 −0.0001 | 1.85 | 8.769 | 13 |
| 41 | O 14 | 0.0096 0.0175 −0.0001 | 4.24 | 20.910 | 14 |
| 42 | O 14 | −0.0001 0.0010 0.0200 | 7.18 | 35.516 | 14 |
| 43 | O 15 | 0.0200 0.0001 −0.0001 | 8.94 | 42.169 | 11 |
| 44 | O 15 | 0.0096 0.0175 −0.0001 | 4.70 | 22.358 | 11 |
| 45 | O 15 | −0.0001 0.0010 0.0200 | 0.39 | 3.084 | 14 |
| 46 | O 16 | 0.0200 0.0001 −0.0001 | 0.64 | 4.569 | 11 |
| 47 | O 16 | 0.0096 0.0175 −0.0001 | 4.21 | 21.055 | 14 |
| 48 | O 16 | −0.0001 0.0010 0.0200 | 8.49 | 40.883 | 14 |
| 49 | O 17 | 0.0200 0.0001 −0.0001 | 1.46 | 7.745 | 11 |
| 50 | O 17 | 0.0096 0.0175 −0.0001 | 1.81 | 9.171 | 11 |
| 51 | O 17 | −0.0001 0.0010 0.0200 | 0.92 | 4.154 | 14 |
| 52 | O 18 | 0.0200 0.0001 −0.0001 | 1.61 | 8.109 | 13 |
| 53 | O 18 | 0.0096 0.0175 −0.0001 | 1.99 | 10.182 | 13 |
| 54 | O 18 | −0.0001 0.0010 0.0200 | 1.47 | 7.322 | 13 |
| 55 | O 19 | 0.0200 0.0001 −0.0001 | 1.77 | 8.409 | 14 |
| 56 | O 19 | 0.0096 0.0175 −0.0001 | 1.69 | 8.410 | 14 |
| 57 | O 19 | −0.0001 0.0010 0.0200 | 0.76 | 3.901 | 12 |
| 58 | O 20 | 0.0200 0.0001 −0.0001 | 1.52 | 7.575 | 14 |
| 59 | O 20 | 0.0096 0.0175 −0.0001 | 1.91 | 9.435 | 13 |
| 60 | O 20 | −0.0001 0.0010 0.0200 | 1.47 | 7.478 | 13 |
| 61 | O 21 | 0.0200 0.0001 −0.0001 | 9.78 | 48.342 | 11 |
| 62 | O 21 | 0.0096 0.0175 −0.0001 | 4.78 | 22.916 | 14 |
| 63 | O 21 | −0.0001 0.0010 0.0200 | 0.60 | 2.710 | 11 |
| 64 | O 22 | 0.0200 0.0001 −0.0001 | 1.70 | 6.603 | 14 |
| 65 | O 22 | 0.0096 0.0175 −0.0001 | 4.52 | 20.899 | 13 |
| 66 | O 22 | −0.0001 0.0010 0.0200 | 7.02 | 38.452 | 13 |
| 67 | O 23 | 0.0200 0.0001 −0.0001 | 3.32 | 16.131 | 14 |
| 68 | O 23 | 0.0096 0.0175 −0.0001 | 1.37 | 6.592 | 11 |
| 69 | O 23 | −0.0001 0.0010 0.0200 | 6.13 | 29.357 | 14 |
| 70 | O 24 | 0.0200 0.0001 −0.0001 | 2.34 | 11.087 | 13 |
| 71 | O 24 | 0.0096 0.0175 −0.0001 | 4.76 | 23.093 | 13 |
| 72 | O 24 | −0.0001 0.0010 0.0200 | 6.85 | 33.080 | 14 |
| 73 | K 25 | 0.0200 0.0001 −0.0001 | 0.47 | 2.067 | 14 |
| 74 | K 25 | 0.0096 0.0175 −0.0001 | 0.38 | 1.973 | 12 |
| 75 | K 25 | −0.0001 0.0010 0.0200 | 0.64 | 3.311 | 11 |
| 76 | K 26 | 0.0200 0.0001 −0.0001 | 0.45 | 2.210 | 14 |
| 77 | K 26 | 0.0096 0.0175 −0.0001 | 0.35 | 1.760 | 11 |
| 78 | K 26 | −0.0001 0.0010 0.0200 | 0.46 | 2.379 | 11 |
| 79 | K 27 | 0.0200 0.0001 −0.0001 | 0.44 | 2.222 | 11 |
| 80 | K 27 | 0.0096 0.0175 −0.0001 | 0.36 | 1.766 | 14 |
| 81 | K 27 | −0.0001 0.0010 0.0200 | 0.57 | 2.588 | 14 |
| 82 | K 28 | 0.0200 0.0001 −0.0001 | 0.47 | 2.019 | 11 |
| 83 | K 28 | 0.0096 0.0175 −0.0001 | 0.45 | 1.935 | 15 |
| 84 | K 28 | −0.0001 0.0010 0.0200 | 0.62 | 3.218 | 11 |
| 85 | Au 29 | 0.0200 0.0001 −0.0001 | 1.02 | 5.052 | 14 |
| 86 | Au 29 | 0.0096 0.0175 −0.0001 | 4.50 | 21.981 | 14 |
| 87 | Au 29 | −0.0001 0.0010 0.0200 | 1.09 | 5.609 | 13 |
| 88 | Au 30 | 0.0200 0.0001 −0.0001 | 1.17 | 5.578 | 14 |
| 89 | Au 30 | 0.0096 0.0175 −0.0001 | 3.91 | 20.126 | 11 |
| 90 | Au 30 | −0.0001 0.0010 0.0200 | 0.94 | 5.340 | 11 |
| 91 | Au 31 | 0.0200 0.0001 −0.0001 | 1.10 | 5.716 | 12 |
| 92 | Au 31 | 0.0096 0.0175 −0.0001 | 4.25 | 20.399 | 11 |
| 93 | Au 31 | −0.0001 0.0010 0.0200 | 1.06 | 5.176 | 11 |
| 94 | Au 32 | 0.0200 0.0001 −0.0001 | 0.99 | 5.111 | 11 |
| 95 | Au 32 | 0.0096 0.0175 −0.0001 | 4.37 | 22.307 | 15 |
| 96 | Au 32 | −0.0001 0.0010 0.0200 | 1.11 | 5.554 | 12 |
| 97 | Pb 33 | 0.0200 0.0001 −0.0001 | 2.09 | 9.875 | 11 |
| 98 | Pb 33 | 0.0096 0.0175 −0.0001 | 1.62 | 8.434 | 11 |
| 99 | Pb 33 | −0.0001 0.0010 0.0200 | 1.40 | 7.089 | 11 |
| 100 | Pb 34 | 0.0200 0.0001 −0.0001 | 1.71 | 8.429 | 11 |
| 101 | Pb 34 | 0.0096 0.0175 −0.0001 | 2.48 | 12.438 | 11 |
| 102 | Pb 34 | −0.0001 0.0010 0.0200 | 0.92 | 4.580 | 11 |
| 103 | Pb 35 | 0.0200 0.0001 −0.0001 | 2.20 | 11.047 | 11 |
| 104 | Pb 35 | 0.0096 0.0175 −0.0001 | 2.07 | 9.146 | 15 |
| 105 | Pb 35 | −0.0001 0.0010 0.0200 | 1.25 | 6.060 | 13 |
| 106 | Pb 36 | 0.0200 0.0001 −0.0001 | 1.90 | 9.800 | 14 |
| 107 | Pb 36 | 0.0096 0.0175 −0.0001 | 1.99 | 10.037 | 12 |
| 108 | Pb 36 | −0.0001 0.0010 0.0200 | 0.99 | 5.000 | 13 |
| 109 | Pb 37 | 0.0200 0.0001 −0.0001 | 2.06 | 10.296 | 14 |
| 110 | Pb 37 | 0.0096 0.0175 −0.0001 | 1.68 | 9.551 | 11 |
| 111 | Pb 37 | −0.0001 0.0010 0.0200 | 1.28 | 6.034 | 11 |
| 112 | Pb 38 | 0.0200 0.0001 −0.0001 | 1.83 | 9.054 | 11 |
| 113 | Pb 38 | 0.0096 0.0175 −0.0001 | 2.08 | 10.502 | 14 |
| 114 | Pb 38 | −0.0001 0.0010 0.0200 | 1.03 | 4.970 | 14 |
| 115 | Pb 39 | 0.0200 0.0001 −0.0001 | 2.06 | 10.381 | 14 |
| 116 | Pb 39 | 0.0096 0.0175 −0.0001 | 1.83 | 8.233 | 11 |
| 117 | Pb 39 | −0.0001 0.0010 0.0200 | 1.41 | 7.096 | 11 |
| 118 | Pb 40 | 0.0200 0.0001 −0.0001 | 1.63 | 8.881 | 11 |
| 119 | Pb 40 | 0.0096 0.0175 −0.0001 | 2.19 | 11.515 | 13 |
| 120 | Pb 40 | −0.0001 0.0010 0.0200 | 0.88 | 4.336 | 14 |
| 121 | H 1 | −0.0200 −0.0001 0.0001 | 0.65 | 4.822 | 14 |
| 122 | H 1 | −0.0096 −0.0175 0.0001 | 2.28 | 11.958 | 11 |
| 123 | H 1 | 0.0001 −0.0010 −0.0200 | 7.18 | 34.620 | 11 |
| 124 | H 2 | −0.0200 −0.0001 0.0001 | 2.57 | 13.600 | 14 |
| 125 | H 2 | −0.0096 −0.0175 0.0001 | 0.24 | 2.135 | 14 |
| 126 | H 2 | 0.0001 −0.0010 −0.0200 | 5.53 | 25.291 | 11 |
| 127 | H 3 | −0.0200 −0.0001 0.0001 | 1.48 | 6.970 | 11 |
| 128 | H 3 | −0.0096 −0.0175 0.0001 | 2.51 | 12.125 | 14 |
| 129 | H 3 | 0.0001 −0.0010 −0.0200 | 5.96 | 28.932 | 14 |
| 130 | H 4 | −0.0200 −0.0001 0.0001 | 7.95 | 36.961 | 14 |
| 131 | H 4 | −0.0096 −0.0175 0.0001 | 3.89 | 18.183 | 13 |
| 132 | H 4 | 0.0001 −0.0010 −0.0200 | 0.45 | 3.381 | 14 |
| 133 | H 5 | −0.0200 −0.0001 0.0001 | 2.00 | 9.312 | 14 |
| 134 | H 5 | −0.0096 −0.0175 0.0001 | 3.00 | 14.277 | 14 |
| 135 | H 5 | 0.0001 −0.0010 −0.0200 | 5.69 | 27.590 | 14 |
| 136 | H 6 | −0.0200 −0.0001 0.0001 | 8.76 | 43.437 | 11 |
| 137 | H 6 | −0.0096 −0.0175 0.0001 | 3.98 | 19.122 | 11 |
| 138 | H 6 | 0.0001 −0.0010 −0.0200 | 0.68 | 3.070 | 11 |
| 139 | H 7 | −0.0200 −0.0001 0.0001 | 1.71 | 6.327 | 14 |
| 140 | H 7 | −0.0096 −0.0175 0.0001 | 2.58 | 10.844 | 13 |
| 141 | H 7 | 0.0001 −0.0010 −0.0200 | 5.86 | 32.373 | 14 |
| 142 | H 8 | −0.0200 −0.0001 0.0001 | 3.21 | 15.462 | 14 |
| 143 | H 8 | −0.0096 −0.0175 0.0001 | 0.48 | 2.120 | 14 |
| 144 | H 8 | 0.0001 −0.0010 −0.0200 | 5.55 | 26.388 | 14 |
| 145 | O 9 | −0.0200 −0.0001 0.0001 | 1.66 | 8.511 | 13 |
| 146 | O 9 | −0.0096 −0.0175 0.0001 | 2.01 | 9.986 | 14 |
| 147 | O 9 | 0.0001 −0.0010 −0.0200 | 1.46 | 7.389 | 14 |
| 148 | O 10 | −0.0200 −0.0001 0.0001 | 1.42 | 7.014 | 11 |
| 149 | O 10 | −0.0096 −0.0175 0.0001 | 2.15 | 10.544 | 14 |
| 150 | O 10 | 0.0001 −0.0010 −0.0200 | 1.06 | 5.493 | 13 |
| 151 | O 11 | −0.0200 −0.0001 0.0001 | 1.61 | 7.892 | 14 |
| 152 | O 11 | −0.0096 −0.0175 0.0001 | 2.19 | 10.801 | 11 |
| 153 | O 11 | 0.0001 −0.0010 −0.0200 | 1.44 | 7.355 | 13 |
| 154 | O 12 | −0.0200 −0.0001 0.0001 | 1.49 | 7.478 | 13 |
| 155 | O 12 | −0.0096 −0.0175 0.0001 | 2.28 | 11.362 | 13 |
| 156 | O 12 | 0.0001 −0.0010 −0.0200 | 1.11 | 5.540 | 13 |
| 157 | O 13 | −0.0200 −0.0001 0.0001 | 2.99 | 14.099 | 14 |
| 158 | O 13 | −0.0096 −0.0175 0.0001 | 1.51 | 6.602 | 13 |
| 159 | O 13 | 0.0001 −0.0010 −0.0200 | 5.56 | 30.483 | 14 |
| 160 | O 14 | −0.0200 −0.0001 0.0001 | 1.54 | 8.131 | 14 |
| 161 | O 14 | −0.0096 −0.0175 0.0001 | 3.97 | 20.131 | 13 |
| 162 | O 14 | 0.0001 −0.0010 −0.0200 | 6.40 | 32.482 | 12 |
| 163 | O 15 | −0.0200 −0.0001 0.0001 | 9.04 | 47.891 | 14 |
| 164 | O 15 | −0.0096 −0.0175 0.0001 | 4.28 | 22.534 | 14 |
| 165 | O 15 | 0.0001 −0.0010 −0.0200 | 0.81 | 2.905 | 11 |
| 166 | O 16 | −0.0200 −0.0001 0.0001 | 1.30 | 5.131 | 13 |
| 167 | O 16 | −0.0096 −0.0175 0.0001 | 4.43 | 22.151 | 15 |
| 168 | O 16 | 0.0001 −0.0010 −0.0200 | 7.06 | 36.932 | 14 |
| 169 | O 17 | −0.0200 −0.0001 0.0001 | 1.77 | 8.419 | 11 |
| 170 | O 17 | −0.0096 −0.0175 0.0001 | 1.74 | 8.597 | 13 |
| 171 | O 17 | 0.0001 −0.0010 −0.0200 | 0.72 | 4.014 | 13 |
| 172 | O 18 | −0.0200 −0.0001 0.0001 | 1.52 | 7.520 | 14 |
| 173 | O 18 | −0.0096 −0.0175 0.0001 | 1.94 | 9.496 | 14 |
| 174 | O 18 | 0.0001 −0.0010 −0.0200 | 1.44 | 7.272 | 13 |
| 175 | O 19 | −0.0200 −0.0001 0.0001 | 1.46 | 7.772 | 14 |
| 176 | O 19 | −0.0096 −0.0175 0.0001 | 1.79 | 9.010 | 14 |
| 177 | O 19 | 0.0001 −0.0010 −0.0200 | 0.81 | 3.927 | 14 |
| 178 | O 20 | −0.0200 −0.0001 0.0001 | 1.62 | 8.198 | 14 |
| 179 | O 20 | −0.0096 −0.0175 0.0001 | 2.00 | 10.119 | 14 |
| 180 | O 20 | 0.0001 −0.0010 −0.0200 | 1.49 | 7.325 | 13 |
| 181 | O 21 | −0.0200 −0.0001 0.0001 | 8.38 | 42.580 | 14 |
| 182 | O 21 | −0.0096 −0.0175 0.0001 | 4.33 | 22.661 | 14 |
| 183 | O 21 | 0.0001 −0.0010 −0.0200 | 0.55 | 3.006 | 14 |
| 184 | O 22 | −0.0200 −0.0001 0.0001 | 0.83 | 6.029 | 14 |
| 185 | O 22 | −0.0096 −0.0175 0.0001 | 3.59 | 19.671 | 14 |
| 186 | O 22 | 0.0001 −0.0010 −0.0200 | 7.61 | 34.853 | 14 |
| 187 | O 23 | −0.0200 −0.0001 0.0001 | 3.11 | 16.053 | 11 |
| 188 | O 23 | −0.0096 −0.0175 0.0001 | 1.22 | 6.375 | 14 |
| 189 | O 23 | 0.0001 −0.0010 −0.0200 | 5.24 | 27.523 | 14 |
| 190 | O 24 | −0.0200 −0.0001 0.0001 | 2.20 | 11.660 | 11 |
| 191 | O 24 | −0.0096 −0.0175 0.0001 | 4.59 | 23.656 | 11 |
| 192 | O 24 | 0.0001 −0.0010 −0.0200 | 5.83 | 30.368 | 14 |
| 193 | K 25 | −0.0200 −0.0001 0.0001 | 0.37 | 2.104 | 11 |
| 194 | K 25 | −0.0096 −0.0175 0.0001 | 0.40 | 1.945 | 14 |
| 195 | K 25 | 0.0001 −0.0010 −0.0200 | 0.68 | 3.275 | 14 |
| 196 | K 26 | −0.0200 −0.0001 0.0001 | 0.42 | 2.200 | 11 |
| 197 | K 26 | −0.0096 −0.0175 0.0001 | 0.35 | 1.710 | 13 |
| 198 | K 26 | 0.0001 −0.0010 −0.0200 | 0.49 | 2.403 | 15 |
| 199 | K 27 | −0.0200 −0.0001 0.0001 | 0.43 | 2.192 | 13 |
| 200 | K 27 | −0.0096 −0.0175 0.0001 | 0.36 | 1.803 | 11 |
| 201 | K 27 | 0.0001 −0.0010 −0.0200 | 0.46 | 2.528 | 14 |
| 202 | K 28 | −0.0200 −0.0001 0.0001 | 0.33 | 1.993 | 12 |
| 203 | K 28 | −0.0096 −0.0175 0.0001 | 0.33 | 1.945 | 11 |
| 204 | K 28 | 0.0001 −0.0010 −0.0200 | 0.67 | 3.224 | 11 |
| 205 | Au 29 | −0.0200 −0.0001 0.0001 | 1.00 | 5.042 | 13 |
| 206 | Au 29 | −0.0096 −0.0175 0.0001 | 4.29 | 21.950 | 11 |
| 207 | Au 29 | 0.0001 −0.0010 −0.0200 | 1.15 | 5.557 | 11 |
| 208 | Au 30 | −0.0200 −0.0001 0.0001 | 1.08 | 5.664 | 12 |
| 209 | Au 30 | −0.0096 −0.0175 0.0001 | 4.13 | 20.054 | 11 |
| 210 | Au 30 | 0.0001 −0.0010 −0.0200 | 1.19 | 5.331 | 13 |
| 211 | Au 31 | −0.0200 −0.0001 0.0001 | 1.17 | 5.681 | 11 |
| 212 | Au 31 | −0.0096 −0.0175 0.0001 | 3.92 | 20.464 | 11 |
| 213 | Au 31 | 0.0001 −0.0010 −0.0200 | 1.02 | 5.160 | 11 |
| 214 | Au 32 | −0.0200 −0.0001 0.0001 | 1.05 | 5.085 | 11 |
| 215 | Au 32 | −0.0096 −0.0175 0.0001 | 4.58 | 22.421 | 11 |
| 216 | Au 32 | 0.0001 −0.0010 −0.0200 | 1.16 | 5.666 | 14 |
| 217 | Pb 33 | −0.0200 −0.0001 0.0001 | 1.98 | 10.475 | 11 |
| 218 | Pb 33 | −0.0096 −0.0175 0.0001 | 1.71 | 8.153 | 14 |
| 219 | Pb 33 | 0.0001 −0.0010 −0.0200 | 1.48 | 7.283 | 14 |
| 220 | Pb 34 | −0.0200 −0.0001 0.0001 | 1.75 | 8.899 | 11 |
| 221 | Pb 34 | −0.0096 −0.0175 0.0001 | 2.31 | 11.516 | 11 |
| 222 | Pb 34 | 0.0001 −0.0010 −0.0200 | 0.93 | 4.610 | 11 |
| 223 | Pb 35 | −0.0200 −0.0001 0.0001 | 2.08 | 10.358 | 11 |
| 224 | Pb 35 | −0.0096 −0.0175 0.0001 | 1.70 | 9.653 | 11 |
| 225 | Pb 35 | 0.0001 −0.0010 −0.0200 | 1.19 | 6.104 | 14 |
| 226 | Pb 36 | −0.0200 −0.0001 0.0001 | 1.89 | 9.175 | 13 |
| 227 | Pb 36 | −0.0096 −0.0175 0.0001 | 2.17 | 10.730 | 13 |
| 228 | Pb 36 | 0.0001 −0.0010 −0.0200 | 0.96 | 4.752 | 14 |
| 229 | Pb 37 | −0.0200 −0.0001 0.0001 | 2.19 | 11.022 | 14 |
| 230 | Pb 37 | −0.0096 −0.0175 0.0001 | 2.05 | 9.132 | 11 |
| 231 | Pb 37 | 0.0001 −0.0010 −0.0200 | 1.14 | 6.104 | 11 |
| 232 | Pb 38 | −0.0200 −0.0001 0.0001 | 1.90 | 9.649 | 13 |
| 233 | Pb 38 | −0.0096 −0.0175 0.0001 | 1.98 | 9.843 | 13 |
| 234 | Pb 38 | 0.0001 −0.0010 −0.0200 | 1.01 | 5.223 | 11 |
| 235 | Pb 39 | −0.0200 −0.0001 0.0001 | 1.97 | 9.788 | 13 |
| 236 | Pb 39 | −0.0096 −0.0175 0.0001 | 1.51 | 8.527 | 13 |
| 237 | Pb 39 | 0.0001 −0.0010 −0.0200 | 1.41 | 6.966 | 11 |
| 238 | Pb 40 | −0.0200 −0.0001 0.0001 | 1.81 | 8.353 | 14 |
| 239 | Pb 40 | −0.0096 −0.0175 0.0001 | 2.55 | 12.324 | 11 |
| 240 | Pb 40 | 0.0001 −0.0010 −0.0200 | 0.89 | 4.473 | 11 |

## The run that the report quotes

```
DAV:   5    -0.838841463083E+03    0.41739E-01   -0.84789E-02  5944   0.302E+00    0.447E-01
DAV:   6    -0.838842736810E+03   -0.12737E-02   -0.40606E-02  5976   0.795E-01    0.243E-01
DAV:   7    -0.838842880872E+03   -0.14406E-03   -0.29165E-03  6000   0.378E-01    0.133E-01
DAV:   8    -0.838842928521E+03   -0.47649E-04   -0.38881E-04  5552   0.140E-01    0.876E-02
DAV:   9    -0.838842842052E+03    0.86469E-04   -0.16660E-04  5664   0.125E-01    0.408E-02
DAV:  10    -0.838842840194E+03    0.18585E-05   -0.11075E-04  5576   0.544E-02    0.121E-02
DAV:  11    -0.838842840568E+03   -0.37414E-06   -0.67978E-06  3752   0.188E-02
   1 F= -.83884284E+03 E0= -.83884284E+03  d E =-.122791E-19
```

```
  FREE ENERGIE OF THE ION-ELECTRON SYSTEM (eV)
  ---------------------------------------------------
  free  energy   TOTEN  =      -838.84284057 eV

  energy  without entropy=     -838.84284057  energy(sigma->0) =     -838.84284057
 POSITION                                       TOTAL-FORCE (eV/Angst)
 -----------------------------------------------------------------------------------
      3.04203      5.86407      8.03836        -0.016675      0.002176      0.020879
      7.38605      5.34715      6.43570        -0.007124     -0.007208      0.020776
      3.54539      5.93625      5.66346         0.005329      0.002821      0.014395
      5.73721      6.42095      5.09310         0.016862      0.002992     -0.010522
     11.63406      5.74243      3.32372         0.008586      0.001097      0.005562
      9.31629      5.24335      2.47725         0.895426      0.149821      0.055141
      3.22109      5.83415      0.97037         0.020758      0.009784     -0.019775
      7.63728      6.33335      1.15349         0.013625      0.007221      0.010568
      4.75278      1.24203      0.25557        -0.001736      0.000754     -0.001440
      2.94884      1.43928      7.49022        -0.000091     -0.000909     -0.001310
      6.00747      2.66765      7.35853         0.000712      0.002892     -0.001048
      7.81016      2.48085      0.13976        -0.000018      0.005487      0.000174
      7.89676      5.03295      7.20654         0.006158      0.007135     -0.024504
      3.86447      6.29032      4.79808        -0.002983     -0.000335     -0.006299
      6.69781      6.59040      5.16463        -0.015536     -0.006735      0.008007
     11.41237      5.51355      7.11867         0.014788     -0.006009     -0.022623
      4.73923      1.06774      5.14975         0.005598     -0.001766     -0.003942
      3.18027      1.32391      2.68373        -0.001058     -0.003322     -0.001003
      6.03768      2.83672      2.47448        -0.000512      0.022010      0.000212
      7.59880      2.58088      4.93464         0.000197      0.002621      0.001830
      8.37650      5.06901      2.41935        -0.982878     -0.154125     -0.061755
      3.52386      6.13465      0.08315        -0.017230     -0.009781      0.024063
      7.08935      6.63035      0.40362        -0.001337     -0.016178     -0.000033
     11.20685      5.36325      2.51928         0.031062     -0.001206     -0.009627
      5.65088      6.71459      7.81965        -0.004479      0.002221     -0.000136
      9.39758      5.93710      5.04475         0.004047     -0.000282     -0.001253
      5.67255      5.70535      2.59529         0.003737     -0.001364     -0.001831
      9.33498      5.41327      9.34323         0.002141     -0.001421      0.001085
      2.89937      3.47271      7.34546        -0.000874     -0.003977      0.002225
      7.85794      0.56361      4.87503        -0.001526      0.004904      0.006152
      2.93785      3.34554      2.65585         0.001536     -0.000742     -0.000147
      7.83388      0.43779      0.15724         0.001383      0.001974      0.000956
      8.27401      2.81225      7.21251        -0.003919      0.005458      0.000866
      5.07858      0.67116      7.61891         0.000615     -0.001819     -0.000788
      2.49935      1.12975      5.01707        -0.001025     -0.008131     -0.001667
      5.42888      3.19104      5.11092         0.000060      0.000817      0.001606
      8.28020      2.78074      2.56484         0.023101      0.002309     -0.003495
      5.34886      0.70792      2.47774         0.000858     -0.006919     -0.000383
      2.48535      1.11122      0.38021        -0.001320     -0.003548      0.001730
      5.67845      3.23896     -0.02333         0.003738      0.001283     -0.002646
 -----------------------------------------------------------------------------------
    total drift:                               -0.000420      0.001882     -0.001928
```

## Frequencies at the wave vectors that the supercell holds, in THz

Further known sources of error: the phonons' missing dipole–dipole term.
